# The study of a defect for S479: CsPoF3

Its other runs
| Program | Run | Functional | Cutoff or basis | Atoms | k-mesh | Charge | Energy (eV) | Levels round the gap (eV) |
| --- | --- | --- | --- | --- | --- | --- | --- | --- |
| VASP | supercell | pbesol | 300 eV | 80 | one point |  | −337.84596 | 1.213 1.255 3.624 3.702 |
| VASP | supercell | pbesol | 300 eV | 81 | one point | -1 | −339.80459 | 1.315 1.655 3.639 3.707 |
| VASP | supercell | pbesol | 300 eV | 81 | one point | -1 | −339.80387 | 1.303 1.660 3.636 3.720 |
| VASP | supercell | pbesol | 300 eV | 81 | one point | +1 | −345.37541 | 1.267 1.375 3.346 3.703 |
| VASP | supercell | pbesol | 300 eV | 81 | one point | +1 | −343.91891 | 2.032 2.686 3.569 3.732; 1.280 1.315 2.423 3.064 |
| VASP | supercell | pbesol | 300 eV | 81 | one point | +1 | −345.30563 | 1.274 1.386 3.362 3.696 |
| VASP | supercell | pbesol | 300 eV | 81 | one point | +1 | −345.29509 | 1.280 1.616 3.576 3.676 |
| VASP | supercell | pbesol | 300 eV | 81 | one point | +1 | −345.01733 | 1.242 1.298 3.459 3.651 |
| VASP | supercell | pbesol | 300 eV | 81 | one point | +1 | −344.66405 | 1.417 1.451 3.505 3.695 |
| VASP | supercell | pbesol | 300 eV | 81 | one point | +3 | −349.93782 | 1.337 1.448 3.467 3.514 |
| VASP | supercell | pbesol | 300 eV | 81 | one point | +3 | −350.06841 | 1.252 1.355 3.208 3.564 |
| VASP | supercell | pbesol | 300 eV | 81 | one point | +3 | −349.10888 | 2.118 2.302 3.394 3.616; 1.173 1.220 2.619 2.732 |
| VASP | supercell | pbesol | 300 eV | 81 | one point | +3 | −349.80418 | 1.206 1.459 3.351 3.420 |
| VASP | supercell | pbesol | 300 eV | 81 | one point | +3 | −349.78656 | 1.311 1.477 3.341 3.588 |
| VASP | supercell | pbesol | 300 eV | 81 | one point | +3 | −349.63558 | 1.298 1.470 3.323 3.442 |
| VASP | supercell | pbesol | 300 eV | 81 | one point |  | −342.03230 | 1.340 2.652 3.686 3.758; 1.226 1.375 3.109 3.695 |
| VASP | supercell | pbesol | 300 eV | 81 | one point |  | −342.08658 | 1.460 2.814 3.665 3.737; 1.251 1.474 3.192 3.676 |
| VASP | supercell | pbesol | 300 eV | 81 | one point | +2 | −347.24285 | 1.379 1.891 3.389 3.592; 1.209 1.386 2.363 3.438 |
| VASP | supercell | pbesol | 300 eV | 81 | one point | +2 | −346.82766 | 1.505 2.782 3.445 3.643; 1.331 1.526 3.196 3.451 |
| VASP | supercell | r2scan+rvv10 | 420 eV | 80 | one point |  | −1660.16406 | 0.858 0.868 3.714 3.773 |
| VASP | supercell | r2scan+rvv10 | 420 eV | 81 | one point | -1 | −1663.45887 | 0.977 1.404 3.704 3.771 |
| VASP | supercell | r2scan+rvv10 | 420 eV | 81 | one point | +1 | −1667.15102 | 1.689 2.253 3.407 3.814; 0.977 1.005 2.462 3.007 |
| VASP | supercell | r2scan+rvv10 | 420 eV | 81 | one point | +3 | −1672.68038 | 1.062 1.094 3.377 3.486 |
| VASP | supercell | r2scan+rvv10 | 420 eV | 81 | one point |  | −1665.55773 | 1.103 2.413 3.693 3.765; 0.887 1.118 3.202 3.752 |
| VASP | supercell | r2scan+rvv10 | 420 eV | 81 | one point | +2 | −1669.78893 | 1.164 2.467 3.320 3.510; 1.069 1.201 3.282 3.347 |
